# Thermoelectric transport: Zr5Se4Xe12N24Cl12, polymorph S11

The nominal charges in Zr5Se4Xe12N24Cl12 are Zr +4, Se +4, Xe +4, N -3 and Cl -1.

Seebeck coefficient from the bands alone at 300 K, by net doping, for S11 with a gap of 4.52 eV, in μV/K (VASP, r²SCAN without spin–orbit coupling; BoltzTraP2; ± is the largest change with a tenth of the k-points left out)
| State | Carriers | 10¹⁸ per cm³ | 10¹⁹ | 10²⁰ | 10¹⁹, with the rate following the density of states |
| --- | --- | --- | --- | --- | --- |
| S11 | holes (too heavy for band transport) | +618 | +419 ± 1 | +215 | +422 |
| S11 | electrons (too heavy for band transport) | −599 | −400 ± 1 | −195 | −415 |

No power factor or zT
Neither is given for holes and electrons, since their scattering wasn't calculated.
